# A search under pressure: Mg5Zn8Sn5O4F28

DFT here is VASP in r²SCAN+rVV10.

Sn at 5 GPa, as DFT relaxed it:
I41/amd (origin choice 1); a 5.672, b 5.672, c 3.151, α 90.0, β 90.0, γ 90.0
Sn 4a 0.000 0.000 0.000
Sn has 6 neighbours at 2.94–3.15 Å.

VASP's OSZICAR for Sn at 5 GPa, and the stress from its OUTCAR, to which the script adds a correction for the finite basis (the Pulay stress):
       N       E                     dE             d eps       ncg     rms          rms(c)
DAV:   1    -0.484085483598E+02   -0.48409E+02   -0.85121E-01 19584   0.183E+01    0.947E-01
DAV:   2    -0.484139710808E+02   -0.54227E-02   -0.26317E-02 19968   0.483E+00    0.737E-01
DAV:   3    -0.484188875029E+02   -0.49164E-02   -0.12954E-02 17208   0.317E+00    0.139E-01
DAV:   4    -0.484189419613E+02   -0.54458E-04   -0.92845E-04 17984   0.143E+00    0.537E-02
DAV:   5    -0.484188816283E+02    0.60333E-04   -0.32278E-04 17616   0.169E-01    0.250E-02
DAV:   6    -0.484188813458E+02    0.28252E-06   -0.33991E-05 13464   0.607E-02    0.586E-03
DAV:   7    -0.484188597868E+02    0.21559E-04   -0.42186E-06 13200   0.544E-02    0.153E-03
DAV:   8    -0.484188690913E+02   -0.93045E-05   -0.42589E-07  7880   0.267E-02    0.172E-03
DAV:   9    -0.484188675354E+02    0.15559E-05   -0.20191E-07  7484   0.162E-02    0.244E-04
DAV:  10    -0.484188677931E+02   -0.25767E-06   -0.16316E-07  7396   0.160E-02
   1 F= -.48418868E+02 E0= -.48416899E+02  d E =-.393753E-02
  in kB      52.97914    52.97914    34.65658     0.00000    -0.00000     0.00000
  external pressure =       46.87 kB  Pullay stress =        0.00 kB

ZnF2 at 5 GPa, as DFT relaxed it:
Pbcn; a 4.585, b 5.564, c 5.067, α 90.0, β 90.0, γ 90.0
Zn 4c 0.500 0.164 0.250
F 8d 0.738 0.106 0.577
Zn has 6 F at 1.96–2.05 Å.

VASP's OSZICAR for ZnF2 at 5 GPa, and the stress from its OUTCAR, to which the script adds a correction for the finite basis (the Pulay stress):
       N       E                     dE             d eps       ncg     rms          rms(c)
DAV:   1    -0.877190855210E+02   -0.87719E+02   -0.23422E+00  6416   0.181E+01    0.137E+00
DAV:   2    -0.876844441736E+02    0.34641E-01   -0.19715E-01  5520   0.209E+01    0.472E-01
DAV:   3    -0.876854361638E+02   -0.99199E-03   -0.25539E-02  7104   0.260E+00    0.243E-01
DAV:   4    -0.876843905562E+02    0.10456E-02   -0.15887E-03  7488   0.807E-01    0.998E-02
DAV:   5    -0.876840092614E+02    0.38129E-03   -0.52719E-04  5256   0.410E-01    0.186E-02
DAV:   6    -0.876839328362E+02    0.76425E-04   -0.57793E-05  6880   0.298E-01    0.812E-03
DAV:   7    -0.876839394857E+02   -0.66495E-05   -0.42766E-05  6072   0.106E-01    0.108E-02
DAV:   8    -0.876839432075E+02   -0.37218E-05   -0.28268E-06  2696   0.324E-02    0.455E-03
DAV:   9    -0.876839397314E+02    0.34761E-05   -0.92872E-07  2624   0.463E-02
   1 F= -.87683940E+02 E0= -.87683940E+02  d E =-.475925E-27
  in kB      44.78138    44.35649    45.61293     0.00000     0.00000    -0.00000
  external pressure =       44.92 kB  Pullay stress =        0.00 kB

SnF2 at 5 GPa, as DFT relaxed it:
Pna21; a 5.131, b 4.785, c 7.001, α 90.0, β 90.0, γ 90.0
Sn 4a 0.263 0.016 0.834
F 4a 0.117 0.664 0.675
F 4a 0.925 0.829 0.991
Sn has 5 F at 2.15–2.57 Å.

VASP's OSZICAR for SnF2 at 5 GPa, and the stress from its OUTCAR, to which the script adds a correction for the finite basis (the Pulay stress):
       N       E                     dE             d eps       ncg     rms          rms(c)
DAV:   1    -0.148673868010E+03   -0.14867E+03   -0.25651E+00  7744   0.306E+01    0.134E+00
DAV:   2    -0.148703378140E+03   -0.29510E-01   -0.32615E-01  8208   0.765E+00    0.964E-01
DAV:   3    -0.148723040276E+03   -0.19662E-01   -0.96896E-02  8168   0.478E+00    0.520E-01
DAV:   4    -0.148723319756E+03   -0.27948E-03   -0.18045E-02  7952   0.341E+00    0.369E-01
DAV:   5    -0.148723335112E+03   -0.15356E-04   -0.11248E-02  7288   0.763E-01    0.184E-01
DAV:   6    -0.148723338859E+03   -0.37470E-05   -0.18058E-03  7992   0.878E-01    0.404E-02
DAV:   7    -0.148723139930E+03    0.19893E-03   -0.43672E-04  7472   0.170E-01    0.207E-02
DAV:   8    -0.148722911400E+03    0.22853E-03   -0.11336E-04  5752   0.914E-02    0.549E-03
DAV:   9    -0.148722929911E+03   -0.18511E-04   -0.65329E-06  3648   0.455E-02    0.226E-03
DAV:  10    -0.148722939050E+03   -0.91383E-05   -0.21386E-06  3024   0.428E-02    0.102E-03
DAV:  11    -0.148722933371E+03    0.56786E-05   -0.16782E-06  3024   0.307E-02    0.568E-04
DAV:  12    -0.148722935563E+03   -0.21916E-05   -0.13403E-06  3024   0.335E-02
   1 F= -.14872294E+03 E0= -.14872294E+03  d E =-.196186E-11
  in kB      45.70305    45.67890    46.30065     0.00000     0.00000     0.00000
  external pressure =       45.89 kB  Pullay stress =        0.00 kB

SnO2 at 5 GPa, as DFT relaxed it:
P42/mnm; a 4.704, b 4.704, c 3.187, α 90.0, β 90.0, γ 90.0
Sn 2a 0.500 0.500 0.500
O 4f 0.195 0.805 0.500
Sn has 6 O at 2.03–2.05 Å.

VASP's OSZICAR for SnO2 at 5 GPa, and the stress from its OUTCAR, to which the script adds a correction for the finite basis (the Pulay stress):
       N       E                     dE             d eps       ncg     rms          rms(c)
DAV:   1    -0.833150422447E+02   -0.83315E+02   -0.18290E+00  4016   0.264E+01    0.233E+00
DAV:   2    -0.833135454591E+02    0.14968E-02   -0.91299E-02  3632   0.934E+00    0.179E+00
DAV:   3    -0.833152912615E+02   -0.17458E-02   -0.10520E-02  3760   0.120E+00    0.605E-01
DAV:   4    -0.833155344828E+02   -0.24322E-03   -0.63916E-04  3808   0.806E-01    0.605E-02
DAV:   5    -0.833155628168E+02   -0.28334E-04   -0.11868E-04  3904   0.157E-01    0.180E-02
DAV:   6    -0.833155599320E+02    0.28848E-05   -0.34368E-06  3152   0.981E-02    0.557E-03
DAV:   7    -0.833155598043E+02    0.12768E-06   -0.97289E-07  2240   0.153E-02
   1 F= -.83315560E+02 E0= -.83315560E+02  d E =-.227021E-31
  in kB      47.33899    47.33899    47.30876     0.00000     0.00000     0.00000
  external pressure =       47.33 kB  Pullay stress =        0.00 kB

MgF2 at 5 GPa, as DFT relaxed it:
P42/mnm; a 4.528, b 4.528, c 2.994, α 90.0, β 90.0, γ 90.0
Mg 2a 0.500 0.500 0.500
F 4f 0.698 0.698 0.000
Mg has 6 F at 1.93–1.96 Å.

VASP's OSZICAR for MgF2 at 5 GPa, and the stress from its OUTCAR, to which the script adds a correction for the finite basis (the Pulay stress):
       N       E                     dE             d eps       ncg     rms          rms(c)
DAV:   1    -0.425885276481E+02   -0.42589E+02   -0.46972E-01  2112   0.852E+00    0.483E-01
DAV:   2    -0.425838550109E+02    0.46726E-02   -0.18464E-02  3312   0.146E+00    0.222E-01
DAV:   3    -0.425834114984E+02    0.44351E-03   -0.17904E-03  3200   0.376E-01    0.131E-01
DAV:   4    -0.425834772775E+02   -0.65779E-04   -0.82994E-04  2928   0.521E-01    0.743E-02
DAV:   5    -0.425833863393E+02    0.90938E-04   -0.24986E-04  3152   0.253E-01    0.783E-03
DAV:   6    -0.425833909190E+02   -0.45797E-05   -0.58739E-06  2784   0.196E-02    0.360E-03
DAV:   7    -0.425833908940E+02    0.25010E-07   -0.34493E-07  2016   0.116E-02
   1 F= -.42583391E+02 E0= -.42583391E+02  d E =-.672313E-24
  in kB      46.30157    46.30157    46.45130     0.00000     0.00000     0.00000
  external pressure =       46.35 kB  Pullay stress =        0.00 kB
